# More states and competing phases in DFT: MnSnN6O18

DFT here is VASP in r²SCAN+rVV10.

N, as DFT relaxed it:
P42/mnm; a 3.963, b 3.963, c 5.140, α 90.0, β 90.0, γ 90.0
N 4f 0.902 0.902 0.000
N has 1 neighbours at 1.10 Å.

The relaxation of N on the coarser k-mesh, printed by the script:
step  energy/eV  volume/Å³  force/(eV/Å)  pressure/GPa  cycles
   1  -36.09055     89.163        0.7985          0.74       8
   2   -36.0929     87.388        0.8177         0.817       9
   3  -36.09998     82.655        0.3877         0.419       8
   4  -36.10111     82.069        0.0048        -0.115       8
   5  -36.10132     81.142        0.0217        -0.126       8
   6  -36.10168     80.093        0.0029        -0.033       7
   7  -36.10164     80.718        0.0047        -0.097       9

VASP's OSZICAR for N, on the final 8×8×7 k-mesh:
       N       E                     dE             d eps       ncg     rms          rms(c)
DAV:   1    -0.361053631932E+02   -0.36105E+02   -0.62533E-01  2880   0.129E+01    0.654E-01
DAV:   2    -0.361016075842E+02    0.37556E-02   -0.13183E-02  3856   0.107E+00    0.344E-01
DAV:   3    -0.361016013584E+02    0.62258E-05   -0.34395E-03  4232   0.624E-01    0.723E-02
DAV:   4    -0.361016443122E+02   -0.42954E-04   -0.12937E-04  4576   0.113E-01    0.242E-02
DAV:   5    -0.361016557763E+02   -0.11464E-04   -0.96922E-06  3792   0.270E-02    0.373E-03
DAV:   6    -0.361016569984E+02   -0.12221E-05   -0.75123E-07  3240   0.107E-02    0.120E-03
DAV:   7    -0.361016577201E+02   -0.72174E-06   -0.36363E-07  3216   0.700E-03
   1 F= -.36101658E+02 E0= -.36101658E+02  d E =-.258984E-11

NO2, as DFT relaxed it:
Im-3; a 7.600, b 7.600, c 7.600, α 90.0, β 90.0, γ 90.0
N 12d 0.000 0.000 0.382
O 24g 0.500 0.356 0.822
N has 2 O at 1.19 Å.

The relaxation of NO2 on the coarser k-mesh, printed by the script:
step   energy/eV  volume/Å³  force/(eV/Å)  pressure/GPa  cycles
   1  -127.05776     250.98        0.2025        -0.664       8
   2  -127.08873    245.994        0.2188        -0.504       9
   3  -127.15966    233.093        0.2122        -0.171      10
   4  -127.19362    220.651        0.1681         0.265      10
   5  -127.19627    218.747        0.0226        -0.081       9
   6  -127.19689    219.495        0.0066        -0.235      11

VASP's OSZICAR for NO2, on the final 4×4×4 k-mesh:
       N       E                     dE             d eps       ncg     rms          rms(c)
DAV:   1    -0.127238573953E+03   -0.12724E+03   -0.21551E+00  1340   0.207E+01    0.178E+00
DAV:   2    -0.127194246356E+03    0.44328E-01   -0.23056E-01  1776   0.551E+00    0.658E-01
DAV:   3    -0.127196336511E+03   -0.20902E-02   -0.22684E-02  1828   0.104E+00    0.372E-01
DAV:   4    -0.127196883069E+03   -0.54656E-03   -0.24009E-03  1944   0.401E-01    0.114E-01
DAV:   5    -0.127196917841E+03   -0.34771E-04   -0.48435E-04  1952   0.229E-01    0.426E-02
DAV:   6    -0.127196896825E+03    0.21015E-04   -0.73402E-05  1880   0.912E-02    0.554E-03
DAV:   7    -0.127196899218E+03   -0.23928E-05   -0.83530E-06  1096   0.189E-02
   1 F= -.12719690E+03 E0= -.12719690E+03  d E =-.100398E-28
